# The study of a defect in HSE06 for S1: Rb3Sb5Br28

Its self-consistent runs, the preliminary ones and those for corrections included. Energies and band edges depend on the cutoff and k-points, and different programs and functionals share no zero. A gap that is reported also takes in k-points off these meshes
| Program | Functional | Cutoff (eV) | Cell | Å³/atom | k-points | Energy (eV) | Band edges on its mesh (eV) | Pressure (GPa) | Largest force (eV/Å) |
| --- | --- | --- | --- | --- | --- | --- | --- | --- | --- |
| Our DFT code | r2scan+rvv10 | 500 | Rb3Sb5Br28 | 34.607 | 6 | −120502.97226 | 2.0289 2.9334 | −0.076 | 0.0522 |
| Our DFT code | r2scan+rvv10 | 500 | Rb3Sb5Br28 | 34.430 | 14 | −120502.97890 | 2.1041 2.9796 | 0.000 | 0.0007 |
| Our DFT code | r2scan+rvv10 | 500 | Rb3Sb5Br28 | 34.430 | 19 | −120502.97893 | 2.1042 2.9796 | 0.000 | 0.0006 |
| Our DFT code | r2scan (the frozen core as stored) | 500 | Rb3Sb5Br28 | 34.430 | 6 | −120556.29618 | 2.1110 2.9909 | 0.664 | 0.0464 |
| Our DFT code | r2scan (the frozen core as stored) | 500 | Rb3Sb5Br28 | 34.430 | 19 | −120556.29749 | 2.1101 2.9912 | 0.664 | 0.0458 |
| Our DFT code | r2scan (the frozen core as stored) | 500 | Rb3Sb5Br28 | 34.430 | 19 | −120556.29749 | 2.1101 2.9912 |  |  |
| Our DFT code | hse06 (the frozen core as stored) | 500 | Rb3Sb5Br28 | 34.430 | 3 | −120257.20866 | 1.6385 3.1723 |  |  |
| Our DFT code | r2scan (the frozen core as stored) | 500 | Rb3Sb5Br28 | 34.430 | 14 | −120556.29747 | 2.1101 2.9912 | 0.664 | 0.0458 |
| VASP | r2scan | 330 | Rb3Sb5Br28 | 34.430 | 14 | −568.05166 |  | 0.649 | 0.0379 |
| VASP | r2scan+rvv10 | 330 | Rb3Sb5Br28 | 34.430 | 14 | −560.60924 |  | 0.078 | 0.0676 |
| Our DFT code | r2scan | 500 | Rb3Sb5Br28 | 34.430 | 6 | −120556.30904 | 2.1173 2.9985 | 0.680 | 0.0413 |
| Our DFT code | r2scan | 500 | Rb3Sb5Br28 | 34.430 | 19 | −120556.31035 | 2.1164 2.9988 | 0.681 | 0.0407 |
| Our DFT code | r2scan | 500 | Rb3Sb5Br28 | 34.430 | 14 | −120556.31033 | 2.1164 2.9988 |  |  |

Its other runs
| Program | Run | Functional | Cutoff or basis | Atoms | k-mesh | Charge | Energy (eV) | Levels round the gap (eV) |
| --- | --- | --- | --- | --- | --- | --- | --- | --- |
| VASP | supercell | pbesol | 300 eV | 72 | one point |  | −200.03276 | −0.179 −0.111 0.579 0.777 |
| VASP | supercell | pbesol | 300 eV | 71 | one point | +1 | −198.03232 | −0.223 −0.190 0.440 0.615 |
| VASP | supercell | pbesol | 300 eV | 71 | one point | +1 | −197.84296 | −0.186 −0.145 0.298 0.622 |
| VASP | supercell | pbesol | 300 eV | 71 | one point | +1 | −198.09494 | −0.204 −0.127 0.501 0.647 |
| VASP | supercell | pbesol | 300 eV | 71 | one point | +1 | −197.79277 | −0.243 −0.216 0.455 0.668 |
| VASP | supercell | pbesol | 300 eV | 71 | one point | +1 | −197.93367 | −0.244 −0.217 0.461 0.677 |
| VASP | supercell | pbesol | 300 eV | 71 | one point | +3 | −198.11656 | −0.142 −0.026 0.363 0.498 |
| VASP | supercell | pbesol | 300 eV | 71 | one point | +3 | −198.12297 | −0.355 −0.299 0.443 0.593 |
| VASP | supercell | pbesol | 300 eV | 71 | one point | +3 | −198.28628 | −0.396 −0.331 0.435 0.595 |
| VASP | supercell | pbesol | 300 eV | 71 | one point | -1 | −197.24557 | −0.074 0.338 0.584 0.678 |
| VASP | supercell | pbesol | 300 eV | 71 | one point | -1 | −197.20034 | −0.075 0.092 0.519 0.697 |
| VASP | supercell | pbesol | 300 eV | 71 | one point | -1 | −197.46669 | −0.268 −0.211 0.526 0.745 |
| VASP | supercell | pbesol | 300 eV | 71 | one point | -1 | −197.09077 | 0.307 0.504 0.669 0.714; −0.159 −0.049 0.417 0.661 |
| VASP | supercell | pbesol | 300 eV | 71 | one point | +3 | −198.11771 | −0.136 −0.034 0.341 0.478 |
| VASP | supercell | pbesol | 300 eV | 71 | one point |  | −197.65292 | −0.143 0.394 0.594 0.696; −0.230 −0.138 0.441 0.628 |
| VASP | supercell | pbesol | 300 eV | 71 | one point |  | −197.38106 | −0.250 −0.094 0.551 0.733; −0.277 −0.248 0.110 0.563 |
| VASP | supercell | pbesol | 300 eV | 71 | one point |  | −197.64822 | −0.139 0.401 0.592 0.700; −0.230 −0.135 0.446 0.625 |
| VASP | supercell | pbesol | 300 eV | 71 | one point | +2 | −197.89532 | −0.325 −0.313 0.509 0.665; −0.314 −0.264 −0.228 0.514 |
| VASP | supercell | pbesol | 300 eV | 71 | one point | +2 | −197.89292 | −0.325 −0.313 0.509 0.662; −0.312 −0.266 −0.229 0.514 |
| VASP | supercell | r2scan+rvv10 | 330 eV | 72 | one point |  | −1121.19571 | −0.455 −0.350 0.549 0.761 |
| VASP | supercell | r2scan+rvv10 | 330 eV | 71 | one point | +1 | −1107.53138 | −0.501 −0.421 0.413 0.601 |
| VASP | supercell | r2scan+rvv10 | 330 eV | 71 | one point | -1 | −1107.28914 | −0.446 −0.358 0.494 0.738 |
| VASP | supercell | r2scan+rvv10 | 330 eV | 71 | one point |  | −1107.16782 | −0.419 0.323 0.545 0.663; −0.514 −0.414 0.447 0.650 |
